# A search for the first reaction for S2: MgCu2Se3O8

Its self-consistent runs, the preliminary ones and those for corrections included. Energies and band edges depend on the cutoff and k-points, and different programs and functionals share no zero
| Program | Functional | Cutoff (eV) | Cell | Å³/atom | k-points | Energy (eV) | Pressure (GPa) | Largest force (eV/Å) |
| --- | --- | --- | --- | --- | --- | --- | --- | --- |
| VASP | r2scan+rvv10 (spin) | 500 | Cu2O2 | 10.677 | 42 | −35.73753 |  | 0.0055 |
| VASP | r2scan+rvv10 (spin) | 600 | Cu2O2 | 10.638 | 57 | −35.72753 | −0.049 | 0.0028 |
| VASP | r2scan+rvv10 | 500 | Cu2O2 | 10.638 | 86 | −35.61277 |  | 0.0047 |
| VASP | r2scan+rvv10 (spin) | 500 | Cu2O2 | 10.638 | 86 | −35.73979 |  | 0.0046 |
| VASP | r2scan+rvv10 (spin) | 500 | Cu2O2 | 10.638 | 86 | −35.78829 |  | 0.0045 |
| VASP | r2scan+rvv10 (spin) | 500 | Cu4O4 | 10.638 | 48 | −71.57899 |  | 0.0021 |
| VASP | r2scan+rvv10 (spin) | 500 | Cu4O4 | 10.638 | 48 | −71.57279 |  | 0.0023 |
| VASP | r2scan+rvv10 (spin) | 500 | Cu4O4 | 10.638 | 50 | −71.60525 |  | 0.1669 |
| VASP | r2scan+rvv10 (spin) | 500 | Cu2O2 | 10.638 | 95 | −35.73916 |  | 0.0037 |
| VASP | r2scan+rvv10 (spin) | 500 | Cu8O8 | 10.638 | 24 | −143.19536 |  | 0.0030 |
| VASP | r2scan+rvv10 (spin) | 500 | Cu4O4 | 10.638 | 44 | −71.63943 |  | 0.0031 |
| VASP | r2scan+rvv10 (spin) | 500 | Cu2O2 | 10.638 | 88 | −35.73871 |  | 0.0046 |
| VASP | r2scan+rvv10 (spin) | 600 | Cu4O4 | 10.655 | 21 | −71.61340 | 0.177 | 0.0060 |
| VASP | r2scan+rvv10 | 600 | Cu2O2 | 10.623 | 57 | −35.60779 | −0.073 | 0.0115 |
| VASP | r2scan+rvv10 (spin) | 600 | Cu4O4 | 10.655 | 58 | −71.61332 | −0.104 | 0.0072 |
| VASP | r2scan+rvv10 | 600 | Cu2O2 | 10.623 | 728 | −35.60753 | −0.034 | 0.0119 |
| VASP | r2scan+rvv10 (spin) | 500 | Cu2Se4 | 19.558 | 16 | −78.63233 |  | 0.0204 |
| VASP | r2scan+rvv10 | 600 | Cu2Se4 | 19.260 | 20 | −78.58261 | −0.057 | 0.0054 |
| VASP | r2scan+rvv10 (spin) | 500 | Cu2Se4 | 19.260 | 45 | −78.63601 |  | 0.0057 |
| VASP | r2scan+rvv10 | 500 | Cu2Se4 | 19.260 | 45 | −78.63601 |  | 0.0052 |
| VASP | r2scan+rvv10 | 600 | Cu2Se4 | 19.260 | 81 | −78.63575 | −0.075 | 0.0221 |
| VASP | r2scan+rvv10 (spin) | 500 | Cu8Se8O24 | 12.931 | 6 | −369.04888 |  | 0.5861 |
| VASP | r2scan+rvv10 (spin) | 600 | Cu8Se8O24 | 12.491 | 6 | −369.20756 | −0.095 | 0.0059 |
| VASP | r2scan+rvv10 (spin) | 600 | Cu8Se8O24 | 12.491 | 22 | −369.20939 | −0.033 | 0.0094 |
| VASP | r2scan+rvv10 | 500 | Cu8Se8O24 | 12.491 | 9 | −367.02840 |  | 0.7482 |
| VASP | r2scan+rvv10 (spin) | 500 | Cu8Se8O24 | 12.491 | 9 | −369.27782 |  | 0.0231 |
| VASP | r2scan+rvv10 (spin) | 500 | Cu8Se8O24 | 12.491 | 9 | −369.39935 |  | 0.1947 |
| VASP | r2scan+rvv10 (spin) | 500 | Cu8Se8O24 | 12.491 | 9 | −369.24737 |  | 0.0429 |
| VASP | r2scan+rvv10 (spin) | 500 | Cu8Se8O24 | 12.491 | 9 | −369.42668 |  | 0.1843 |
| VASP | r2scan+rvv10 (spin) | 500 | Cu8Se8O24 | 12.491 | 9 | −369.44989 |  | 0.1802 |
| VASP | r2scan+rvv10 (spin) | 600 | Cu8Se8O24 | 12.524 | 5 | −369.40194 | 0.022 | 0.0282 |
| VASP | r2scan+rvv10 (spin) | 500 | Mg16Se16O48 | 13.776 | 4 | −714.86198 |  | 0.2123 |
| VASP | r2scan+rvv10 | 600 | Mg16Se16O48 | 13.354 | 3 | −715.04296 | −0.014 | 0.0189 |
| VASP | r2scan+rvv10 | 600 | Mg16Se16O48 | 13.354 | 9 | −715.04381 | −0.020 | 0.0185 |
| VASP | r2scan+rvv10 (spin) | 500 | Cu4Se8 | 19.235 | 4 | −157.09503 |  | 0.1792 |
| VASP | r2scan+rvv10 (spin) | 600 | Cu4Se8 | 18.893 | 6 | −157.12029 | −0.057 | 0.0020 |
| VASP | r2scan+rvv10 | 500 | Cu4Se8 | 18.893 | 12 | −157.21841 |  | 0.0919 |
| VASP | r2scan+rvv10 (spin) | 500 | Cu4Se8 | 18.893 | 12 | −157.21841 |  | 0.0914 |
| VASP | r2scan+rvv10 (spin) | 500 | Cu4Se8 | 18.893 | 12 | −157.22809 |  | 0.0645 |
| VASP | r2scan+rvv10 (spin) | 600 | Cu4Se8 | 18.893 | 22 | −157.21651 | −0.189 | 0.1157 |
| VASP | r2scan+rvv10 (spin) | 600 | Cu4Se8 | 18.893 | 22 | −157.21651 | −0.148 | 0.1160 |
| VASP | r2scan+rvv10 (spin) | 500 | Cu16Se8O32 | 12.917 | 4 | −511.68144 |  | 0.6147 |
| VASP | r2scan+rvv10 (spin) | 600 | Cu16Se8O32 | 12.453 | 4 | −511.91841 | 0.081 | 0.0161 |
| VASP | r2scan+rvv10 (spin) | 600 | Cu16Se8O32 | 12.453 | 6 | −511.91067 | 0.120 | 0.0172 |
| VASP | r2scan+rvv10 | 500 | Cu16Se8O32 | 12.453 | 4 | −507.95950 |  | 0.6025 |
| VASP | r2scan+rvv10 (spin) | 500 | Cu16Se8O32 | 12.453 | 4 | −512.04904 |  | 0.0459 |
| VASP | r2scan+rvv10 (spin) | 500 | Cu16Se8O32 | 12.453 | 4 | −512.32629 |  | 0.2470 |
| VASP | r2scan+rvv10 (spin) | 500 | Cu16Se8O32 | 12.453 | 8 | −512.01585 |  | 0.1697 |
| VASP | r2scan+rvv10 (spin) | 600 | Cu16Se8O32 | 12.433 | 2 | −512.22818 | 0.039 | 0.0077 |
| VASP | r2scan+rvv10 (spin) | 500 | Mg4Se8O20 | 13.386 | 8 | −291.68160 |  | 0.1631 |
| VASP | r2scan+rvv10 | 600 | Mg4Se8O20 | 13.129 | 5 | −291.72971 | −0.026 | 0.0142 |
| VASP | r2scan+rvv10 | 600 | Mg4Se8O20 | 13.129 | 16 | −291.73614 | −0.055 | 0.0164 |
| VASP | r2scan+rvv10 (spin) | 500 | Cu8O20Se6 | 14.550 | 7 | −312.26529 |  | 0.4269 |
| VASP | r2scan+rvv10 (spin) | 600 | Cu8O20Se6 | 13.854 | 7 | −312.45003 | −0.016 | 0.0131 |
| VASP | r2scan+rvv10 (spin) | 600 | Cu8O20Se6 | 13.854 | 36 | −312.44938 | −0.023 | 0.0161 |
| VASP | r2scan+rvv10 | 500 | Cu8O20Se6 | 13.854 | 14 | −310.25524 |  | 0.3486 |
| VASP | r2scan+rvv10 (spin) | 500 | Cu8O20Se6 | 13.854 | 14 | −312.50200 |  | 0.0249 |
| VASP | r2scan+rvv10 (spin) | 500 | Cu8O20Se6 | 13.854 | 14 | −312.52057 |  | 0.1477 |
| VASP | r2scan+rvv10 (spin) | 500 | Cu8O20Se6 | 13.854 | 14 | −312.51027 |  | 0.1917 |
| VASP | r2scan+rvv10 (spin) | 500 | Cu8O20Se6 | 13.854 | 14 | −312.56908 |  | 0.1469 |
| VASP | r2scan+rvv10 (spin) | 500 | Cu8O20Se6 | 13.854 | 14 | −312.49738 |  | 0.1289 |
| VASP | r2scan+rvv10 (spin) | 600 | Cu8O20Se6 | 13.854 | 26 | −312.51646 | −0.027 | 0.1521 |
